# HSE06 under pressure for S267: BaEuZnBr6

Its self-consistent runs, the preliminary ones and those for corrections included. Energies and band edges depend on the cutoff and k-points, and different programs and functionals share no zero. A gap that is reported also takes in k-points off these meshes
| Program | Functional | Cutoff (eV) | Cell | Å³/atom | k-points | Energy (eV) | Band edges on its mesh (eV) | Pressure (GPa) | Largest force (eV/Å) |
| --- | --- | --- | --- | --- | --- | --- | --- | --- | --- |
| Our DFT code | r2scan+rvv10 (spin) | 500 | Ba2Eu2Zn2Br12 | 32.794 | 38 | −69661.84058 | 6.1210 7.2703 | −0.028 | 0.0023 |
| Our DFT code | r2scan+rvv10 (spin) | 500 | Ba2Eu2Zn2Br12 | 33.123 | 38 | −69661.83241 | 6.0020 7.1598 | −0.275 | 0.0010 |
| Our DFT code | r2scan+rvv10 (spin) | 500 | Ba2Eu2Zn2Br12 | 33.123 | 38 | −69661.83302 | 6.0076 7.1610 | −0.270 | 0.0009 |
| Our DFT code | r2scan+rvv10 (spin) | 500 | Ba2Eu2Zn2Br12 | 33.123 | 38 | −69661.83321 | 6.0080 7.1394 | −0.253 | 0.0012 |
| Our DFT code | r2scan+rvv10 (spin) | 500 | Ba2Eu2Zn2Br12 | 32.794 | 38 | −69661.83724 | 6.1223 7.2673 | −0.021 | 0.0012 |
| Our DFT code | r2scan+rvv10 (spin) | 500 | Ba2Eu2Zn2Br12 | 32.794 | 38 | −69661.83710 | 6.1272 7.2671 | −0.045 | 0.0023 |
| Our DFT code | r2scan+rvv10 (spin) | 500 | Ba2Eu2Zn2Br12 | 32.794 | 38 | −69661.83562 | 6.1172 7.2592 | −0.050 | 0.0013 |
| Our DFT code | r2scan+rvv10 (spin) | 500 | Ba2Eu2Zn2Br12 | 32.144 | 38 | −69661.82469 | 6.3532 7.5080 | 0.475 | 0.0019 |
| Our DFT code | r2scan+rvv10 (spin) | 500 | Ba2Eu2Zn2Br12 | 33.456 | 38 | −69661.82145 | 5.8922 7.0375 | −0.477 | 0.0019 |
| Our DFT code | r2scan+rvv10 (spin) | 500 | Ba2Eu2Zn2Br12 | 32.144 | 38 | −69661.82472 | 6.3532 7.5090 | 0.474 | 0.0019 |
| Our DFT code | r2scan+rvv10 (spin) | 500 | Ba2Eu2Zn2Br12 | 33.456 | 38 | −69661.82143 | 5.8915 7.0365 | −0.480 | 0.0025 |
| Our DFT code | hse06 (spin) | 500 | Ba2Eu2Zn2Br12 | 32.794 | 7 | −69538.27656 | 4.2977 7.5660 |  |  |
| Our DFT code | r2scan+rvv10 (spin) | 500 | Ba2Eu2Zn2Br12 | 32.144 | 38 | −69661.82472 | 6.3531 7.5090 |  |  |
| Our DFT code | r2scan+rvv10 (spin) | 500 | Ba2Eu2Zn2Br12 | 32.794 | 38 | −69661.84058 | 6.1209 7.2703 |  |  |
| Our DFT code | r2scan+rvv10 (spin) | 500 | Ba2Eu2Zn2Br12 | 33.456 | 38 | −69661.82143 | 5.8914 7.0365 |  |  |
| Our DFT code | hse06 (spin) | 500 | Ba2Eu2Zn2Br12 | 32.144 | 7 | −69538.16625 | 4.5328 7.8087 |  |  |
| Our DFT code | hse06 (spin) | 500 | Ba2Eu2Zn2Br12 | 32.794 | 7 | −69538.27731 | 4.2901 7.5702 |  |  |
| Our DFT code | hse06 (spin) | 500 | Ba2Eu2Zn2Br12 | 33.456 | 7 | −69538.35353 | 4.0505 7.3365 |  |  |
